# A search for the whole electrode reaction for F1-1: Cs6SrCaEuHg2PbCl18

Its self-consistent runs, the preliminary ones and those for corrections included. Energies and band edges depend on the cutoff and k-points, and different programs and functionals share no zero
| Program | Functional | Cutoff (eV) | Cell | Å³/atom | k-points | Energy (eV) | Pressure (GPa) | Largest force (eV/Å) |
| --- | --- | --- | --- | --- | --- | --- | --- | --- |
| VASP | r2scan+rvv10 (spin) | 500 | Cl10Eu4 | 25.469 | 6 | −250.91174 |  | 0.0687 |
| VASP | r2scan+rvv10 (spin) | 600 | Cl10Eu4 | 24.952 | 12 | −251.00102 | −0.020 | 0.0089 |
| VASP | r2scan+rvv10 (spin) | 500 | Cl10Eu4 | 24.952 | 17 | −250.91765 |  | 0.0137 |
| VASP | r2scan+rvv10 (spin) | 500 | Cl10Eu4 | 24.952 | 17 | −250.93567 |  | 0.0099 |
| VASP | r2scan+rvv10 (spin) | 500 | Cl10Eu4 | 24.952 | 17 | −250.92375 |  | 0.0104 |
| VASP | r2scan+rvv10 (spin) | 500 | Cl10Eu4 | 24.952 | 17 | −250.91380 |  | 0.0112 |
| VASP | r2scan+rvv10 (spin) | 600 | Cl10Eu4 | 24.952 | 50 | −251.00104 | 0.069 | 0.0091 |
| VASP | r2scan+rvv10 (spin) | 500 | Hg2Cl2 | 28.271 | 12 | −111.72820 |  | 0.0287 |
| VASP | r2scan+rvv10 | 600 | Hg2Cl2 | 26.911 | 8 | −111.76092 | −0.021 | 0.0008 |
| VASP | r2scan+rvv10 | 600 | Hg2Cl2 | 26.911 | 27 | −111.76523 | 0.081 | 0.0091 |
| VASP | r2scan+rvv10 (spin) | 500 | Cs3Ca2Cl7 | 34.014 | 6 | −173.65631 |  | 0.0174 |
| VASP | r2scan+rvv10 | 600 | Cs3Ca2Cl7 | 33.076 | 3 | −173.69367 | 0.016 | 0.0057 |
| VASP | r2scan+rvv10 | 600 | Cs3Ca2Cl7 | 33.076 | 12 | −173.69771 | 0.052 | 0.0048 |
| VASP | r2scan+rvv10 (spin) | 500 | Cs9Hg9Cl27 | 33.381 | 3 | −895.74312 |  | 0.1172 |
| VASP | r2scan+rvv10 | 600 | Cs9Hg9Cl27 | 30.974 | 2 | −896.28238 | 0.041 | 0.0135 |
| VASP | r2scan+rvv10 | 600 | Cs9Hg9Cl27 | 30.974 | 6 | −896.29569 | 0.075 | 0.0198 |
| VASP | r2scan+rvv10 (spin) | 500 | Cs8Pb2Cl12 | 38.273 | 4 | −436.10275 |  | 0.0208 |
| VASP | r2scan+rvv10 | 600 | Cs8Pb2Cl12 | 36.974 | 2 | −436.16967 | 0.024 | 0.0078 |
| VASP | r2scan+rvv10 | 600 | Cs8Pb2Cl12 | 36.974 | 8 | −436.17145 | 0.057 | 0.0096 |
| VASP | r2scan+rvv10 (spin) | 500 | Cs2Pb4Cl10 | 31.418 | 5 | −359.18759 |  | 0.0124 |
| VASP | r2scan+rvv10 | 600 | Cs2Pb4Cl10 | 29.611 | 4 | −359.29524 | 0.028 | 0.0012 |
| VASP | r2scan+rvv10 | 600 | Cs2Pb4Cl10 | 29.611 | 12 | −359.29853 | 0.067 | 0.0021 |
| VASP | r2scan+rvv10 (spin) | 500 | Sr8Cs4Cl20 | 29.747 | 5 | −465.35392 |  | 0.0414 |
| VASP | r2scan+rvv10 | 600 | Sr8Cs4Cl20 | 28.901 | 3 | −465.44732 | 0.005 | 0.0069 |
| VASP | r2scan+rvv10 | 600 | Sr8Cs4Cl20 | 28.901 | 11 | −465.45145 | 0.061 | 0.0065 |
| VASP | r2scan+rvv10 (spin) | 500 | Cs1Ca1Cl3 | 31.678 | 13 | −68.51981 |  | 0.0260 |
| VASP | r2scan+rvv10 | 600 | Cs1Ca1Cl3 | 30.913 | 9 | −68.52860 | 0.010 | 0.0073 |
| VASP | r2scan+rvv10 | 600 | Cs1Ca1Cl3 | 30.913 | 44 | −68.53959 | 0.016 | 0.0076 |
| VASP | r2scan+rvv10 (spin) | 500 | Cs2Hg1Cl4 | 35.079 | 8 | −136.21806 |  | 0.0191 |
| VASP | r2scan+rvv10 | 600 | Cs2Hg1Cl4 | 34.041 | 5 | −136.23452 | 0.016 | 0.0030 |
| VASP | r2scan+rvv10 | 600 | Cs2Hg1Cl4 | 34.041 | 18 | −136.24742 | 0.041 | 0.0038 |
| VASP | r2scan+rvv10 (spin) | 500 | Eu1Hg1 | 28.669 | 10 | −88.91085 |  | 0.0000 |
| VASP | r2scan+rvv10 (spin) | 600 | Eu1Hg1 | 27.960 | 28 | −88.91604 | −0.032 | 0.0000 |
| VASP | r2scan+rvv10 (spin) | 500 | Eu2Hg2 | 27.960 | 20 | −177.74981 |  | 0.0000 |
| VASP | r2scan+rvv10 (spin) | 500 | Eu1Hg1 | 27.960 | 40 | −88.88183 |  | 0.0000 |
| VASP | r2scan+rvv10 (spin) | 500 | Eu2Hg2 | 27.960 | 56 | −177.77682 |  | 0.0000 |
| VASP | r2scan+rvv10 (spin) | 500 | Eu1Hg1 | 27.960 | 44 | −88.88738 |  | 0.0000 |
| VASP | r2scan+rvv10 (spin) | 500 | Eu2Hg2 | 27.960 | 58 | −177.85892 |  | 0.0000 |
| VASP | r2scan+rvv10 (spin) | 600 | Eu2Hg2 | 27.960 | 110 | −177.90772 | −0.195 | 0.0000 |
| VASP | r2scan+rvv10 (spin) | 500 | Li3Hg1 | 17.050 | 12 | −61.99606 |  | 0.0000 |
| VASP | r2scan+rvv10 | 600 | Li3Hg1 | 17.019 | 18 | −61.98620 | 0.031 | 0.0000 |
| VASP | r2scan+rvv10 | 600 | Li3Hg1 | 17.032 | 18 | −61.98630 | 0.006 | 0.0000 |
| VASP | r2scan+rvv10 | 600 | Li3Hg1 | 17.032 | 163 | −61.97767 | −0.163 | 0.0000 |
| VASP | r2scan+rvv10 (spin) | 500 | Li2Ca1Pb1 | 21.691 | 8 | −77.39234 |  | 0.0000 |
| VASP | r2scan+rvv10 | 600 | Li2Ca1Pb1 | 20.993 | 10 | −77.46458 | 0.038 | 0.0000 |
| VASP | r2scan+rvv10 | 600 | Li2Ca1Pb1 | 20.993 | 56 | −77.48542 | 0.056 | 0.0000 |
| VASP | r2scan+rvv10 (spin) | 500 | Cs4Li8Cl12 | 26.116 | 5 | −258.73654 |  | 0.0319 |
| VASP | r2scan+rvv10 | 600 | Cs4Li8Cl12 | 25.252 | 5 | −258.84264 | −0.019 | 0.0079 |
| VASP | r2scan+rvv10 | 600 | Cs4Li8Cl12 | 25.252 | 12 | −258.84341 | −0.018 | 0.0076 |
| VASP | r2scan+rvv10 (spin) | 500 | Cs3Li2Cl5 | 29.468 | 11 | −137.96952 |  | 0.0255 |
| VASP | r2scan+rvv10 | 600 | Cs3Li2Cl5 | 28.452 | 7 | −138.00820 | 0.024 | 0.0120 |
| VASP | r2scan+rvv10 | 600 | Cs3Li2Cl5 | 28.452 | 31 | −138.00932 | 0.047 | 0.0099 |
| VASP | r2scan+rvv10 (spin) | 500 | Li1Cl1 | 16.998 | 10 | −14.03082 |  | 0.0000 |
| VASP | r2scan+rvv10 | 600 | Li1Cl1 | 16.451 | 10 | −14.03993 | −0.006 | 0.0000 |
| VASP | r2scan+rvv10 | 600 | Li1Cl1 | 16.451 | 35 | −14.04104 | 0.012 | 0.0000 |
| VASP | r2scan+rvv10 (spin) | 500 | Cs4Li4Cl8 | 29.971 | 6 | −202.62804 |  | 0.0384 |
| VASP | r2scan+rvv10 | 600 | Cs4Li4Cl8 | 28.847 | 6 | −202.69002 | 0.037 | 0.0161 |
| VASP | r2scan+rvv10 | 600 | Cs4Li4Cl8 | 28.847 | 16 | −202.69033 | 0.059 | 0.0146 |
